# HSE06 under pressure for S15: CsRbZn3AuH9

Its self-consistent runs, the preliminary ones and those for corrections included. Energies and band edges depend on the cutoff and k-points, and different programs and functionals share no zero. A gap that is reported also takes in k-points off these meshes
| Program | Functional | Cutoff (eV) | Cell | Å³/atom | k-points | Energy (eV) | Band edges on its mesh (eV) | Pressure (GPa) | Largest force (eV/Å) |
| --- | --- | --- | --- | --- | --- | --- | --- | --- | --- |
| Our DFT code | r2scan+rvv10 | 500 | Cs4Rb4Au4Zn12H36 | 16.260 | 26 | −128958.07571 | 4.7699 6.0349 | −0.048 | 0.0007 |
| Our DFT code | r2scan+rvv10 | 500 | Cs4Rb4Au4Zn12H36 | 16.423 | 26 | −128958.06538 | 4.7087 5.9501 | −0.182 | 0.0007 |
| Our DFT code | r2scan+rvv10 | 500 | Cs4Rb4Au4Zn12H36 | 16.423 | 26 | −128958.06202 | 4.6526 5.8970 | −0.213 | 0.0010 |
| Our DFT code | r2scan+rvv10 | 500 | Cs4Rb4Au4Zn12H36 | 16.423 | 26 | −128958.06346 | 4.6987 5.9628 | −0.218 | 0.0005 |
| Our DFT code | r2scan+rvv10 | 500 | Cs4Rb4Au4Zn12H36 | 16.260 | 26 | −128958.06917 | 4.7731 6.0283 | −0.034 | 0.0008 |
| Our DFT code | r2scan+rvv10 | 500 | Cs4Rb4Au4Zn12H36 | 16.260 | 26 | −128958.07233 | 4.7661 6.0236 | −0.040 | 0.0005 |
| Our DFT code | r2scan+rvv10 | 500 | Cs4Rb4Au4Zn12H36 | 16.260 | 26 | −128958.07095 | 4.7719 6.0277 | −0.024 | 0.0003 |
| Our DFT code | r2scan+rvv10 | 500 | Cs4Rb4Au4Zn12H36 | 15.938 | 26 | −128958.06217 | 4.9388 6.1728 | 0.276 | 0.0005 |
| Our DFT code | r2scan+rvv10 | 500 | Cs4Rb4Au4Zn12H36 | 16.588 | 26 | −128958.05167 | 4.6059 5.8568 | −0.339 | 0.0005 |
| Our DFT code | hse06 | 500 | Cs4Rb4Au4Zn12H36 | 16.260 | 5 | −128797.56005 | 4.4345 6.3452 |  |  |
| Our DFT code | r2scan+rvv10 | 500 | Cs4Rb4Au4Zn12H36 | 15.938 | 7 | −128958.12520 | 4.7008 6.1889 |  |  |
| Our DFT code | r2scan+rvv10 | 500 | Cs4Rb4Au4Zn12H36 | 16.260 | 7 | −128958.13942 | 4.5340 6.0512 |  |  |
| Our DFT code | r2scan+rvv10 | 500 | Cs4Rb4Au4Zn12H36 | 16.588 | 7 | −128958.11582 | 4.3724 5.9170 |  |  |
| Our DFT code | hse06 | 500 | Cs4Rb4Au4Zn12H36 | 15.938 | 5 | −128797.39399 | 4.5944 6.4939 |  |  |
| Our DFT code | hse06 | 500 | Cs4Rb4Au4Zn12H36 | 16.260 | 5 | −128797.55196 | 4.4337 6.3559 |  |  |
| Our DFT code | hse06 | 500 | Cs4Rb4Au4Zn12H36 | 16.588 | 5 | −128797.67118 | 4.2781 6.2203 |  |  |
